# Thermal expansion and heat capacity: Sr3Sn2Mo7O28, polymorph S45

The nominal charges in Sr3Sn2Mo7O28 are Sr +2, Sn +4, Mo +6 and O -2.

Thermal expansion and heat capacity of polymorph S45, from harmonic phonons in the learned potential
| At 300 K | Value | Error bar | The bar covers |
| --- | --- | --- | --- |
| Volume expansion, first order (10⁻⁶/K) | −20.3 | ±40.9 | supercell, mesh and strain; the two theories |
| Volume expansion, quasi-harmonic over volume (10⁻⁶/K) | 20.0 | ±40.3 | the two theories; the fit's range |
| Grüneisen parameter, αBV/Cv | −0.22 | ±0.45 | supercell, mesh and strain; the two theories |
| Cp (J/(K mol of atoms)) | 18.84 | ±0.22 | supercell, mesh and strain; the expansion's bar |
| Vibrational entropy (J/(K mol of atoms)) | 23.41 | ±0.01 | supercell, mesh and strain |
| Static bulk modulus (GPa) | 20.0 | ±0.1 | supercell, mesh and strain |
| Bulk modulus, quasi-harmonic over volume (GPa) | 25.4 | ±2.8 | the fit's range |
| Cp (J/(g K)) | 0.465 | ±0.005 | supercell, mesh and strain; the expansion's bar |
| Debye temperature of the hot limit, from the mean square frequency (K) | 901 | not calculated | nothing |

Linear expansion of S45 at 300 K, to first order (10⁻⁶/K)
| Run | Along a | Along b | Along c | Least principal value | Middle | Greatest |
| --- | --- | --- | --- | --- | --- | --- |
| Main | −13.4 | −4.9 | −0.2 | −52.5 | −8.2 | 40.4 |
| Repeated with other settings | −9.7 | 2.6 | −5.5 | −45.6 | −3.6 | 36.1 |

Against temperature
| T (K) | Volume expansion, first order (10⁻⁶/K) | Volume expansion, quasi-harmonic over volume (10⁻⁶/K) | Cp, first order (J/(g K)) | Bulk modulus, quasi-harmonic over volume (GPa) |
| --- | --- | --- | --- | --- |
| 100 | −26.4 | 9.7 | 0.240 | 25.7 |
| 200 | −22.6 | 16.9 | 0.386 | 25.6 |
| 300 | −20.3 | 20.0 | 0.465 | 25.4 |
| 400 | −19.1 | 21.6 | 0.516 | 25.2 |
| 600 | −18.0 | 23.1 | 0.571 | 24.8 |

Sources of the error bar on the first-order volume expansion of S45, added in quadrature
| Source | Arithmetic | Change (10⁻⁶/K) |
| --- | --- | --- |
| supercell, mesh and strain | −13.11 − −20.26 | 7.15 |
| the two theories | 20.04 − −20.26 | 40.30 |

Limits and warnings
No bar covers anharmonicity beyond the quasi-harmonic level or the functional's error.
Even at 100 K the two routes give −26.4 and 9.7 × 10⁻⁶/K for S45, so their difference may be partly numerical.
With the force constants interpolated between the supercell's own wave vectors, S45 has imaginary modes down to 0.23i THz, which are left out of any sum that meets them. At q = (1/8, 0, 0) in the conventional cell's reciprocal axes, interpolation gives 0.23i THz, and a supercell that holds that wave vector gives 0.28 THz. So that mode is an artefact of the interpolation.
In S45 46% of the rms force at 600 K isn't harmonic, so its values at that temperature and above are rough.
No separate long-range electric term is added to the phonons, so the splitting of longitudinal from transverse optical modes is missing at Γ and rough near it.
Values above room temperature assume that the phase survives.

Wall time and hardware
The relaxation and the phonons at rest, under strain and at each volume, with their tests, in the learned potential, for S45 (40 atoms in the cell): 112 s on one H100 and 20 CPU cores, both shared with up to five other calculations.


